# A molecule's splitting by DFT for F1-1: NaCuAgAuO2

Its self-consistent runs, the preliminary ones and those for corrections included. Energies and band edges depend on the cutoff and k-points, and different programs and functionals share no zero. A gap that is reported also takes in k-points off these meshes
| Program | Functional | Cutoff (eV) | Cell | Å³/atom | k-points | Energy (eV) | Band edges on its mesh (eV) | Pressure (GPa) | Largest force (eV/Å) |
| --- | --- | --- | --- | --- | --- | --- | --- | --- | --- |
| Our DFT code | r2scan | 500 | Na4Ag4Cu4Au4O8 | 13.245 | 12 | −120094.81110 |  | 1.778 | 0.1291 |
| Our DFT code | r2scan | 500 | Na4Ag4Cu4Au4O8 | 13.991 | 40 | −120094.85025 |  | −0.004 | 0.0049 |
| Our DFT code | r2scan | 500 | Na4Ag4Cu4Au4O8 | 13.991 | 75 | −120094.86281 |  | −0.032 | 0.0156 |
| Our DFT code | r2scan | 500 | O8Cu4Na4Ag4Au4 | 22.658 | 28 | −120094.20521 |  | 0.090 | 0.1289 |
| Our DFT code | r2scan | 500 | O8Cu4Na4Ag4Au4 | 22.658 | 28 | −120094.20694 |  | 0.109 | 0.0541 |
| Our DFT code | r2scan | 500 | H2 | 975.000 | 1 | −31.89127 | −10.8019 0.0807 | 0.000 | 0.0089 |
| Our DFT code | r2scan | 500 | O16Cu8Na8Ag8Au8H2 | 21.752 | 13 | −240218.70417 |  | 0.143 | 0.3920 |
| Our DFT code | r2scan | 500 | O16Cu8Na8Ag8Au8 | 22.658 | 9 | −240188.37386 |  | 0.107 | 0.0496 |
| Our DFT code | r2scan | 500 | O16Cu8Na8Ag8Au8H2 | 21.752 | 13 | −240218.64229 |  | 0.300 | 0.5854 |
| Our DFT code | r2scan | 500 | O16Cu8Na8Ag8Au8H2 | 21.752 | 13 | −240218.34167 |  | −0.034 | 0.2479 |
| Our DFT code | r2scan | 500 | O16Cu8Na8Ag8Au8 | 22.658 | 9 | −240188.37062 |  | 0.088 | 0.1290 |
| Our DFT code | r2scan | 500 | O16Cu8Na8Ag8Au8H2 | 21.752 | 13 | −240218.72404 |  | 0.154 | 0.0963 |
| Our DFT code | r2scan | 500 | O16Cu8Na8Ag8Au8H2 | 21.752 | 13 | −240218.72571 |  | 0.173 | 0.0903 |
| Our DFT code | r2scan | 500 | O16Cu8Na8Ag8Au8H2 | 21.752 | 13 | −240218.72693 |  | 0.183 | 0.0771 |
| Our DFT code | r2scan | 500 | O16Cu8Na8Ag8Au8H2 | 21.752 | 13 | −240219.23306 |  | 0.265 | 3.0209 |
| Our DFT code | r2scan | 500 | O16Cu8Na8Ag8Au8H2 | 21.752 | 13 | −240218.73007 |  | 0.270 | 0.2253 |
| Our DFT code | r2scan | 500 | O16Cu8Na8Ag8Au8H2 | 21.752 | 13 | −240218.73874 |  | 0.326 | 0.1247 |
| Our DFT code | r2scan | 500 | O16Cu8Na8Ag8Au8H2 | 21.752 | 13 | −240218.74256 |  | 0.359 | 0.0621 |
| Our DFT code | r2scan | 500 | O16Cu8Na8Ag8Au8H2 | 21.752 | 13 | −240218.74289 |  | 0.352 | 0.0627 |
| Our DFT code | r2scan | 500 | O16Cu8Na8Ag8Au8H2 | 21.752 | 13 | −240218.83248 |  | 0.404 | 0.8099 |
| Our DFT code | r2scan | 500 | O16Cu8Na8Ag8Au8H2 | 21.752 | 13 | −240220.27674 |  | 0.087 | 0.0556 |
| Our DFT code | r2scan | 500 | O16Cu8Na8Ag8Au8H2 | 21.752 | 13 | −240220.27928 |  | 0.086 | 0.0685 |
| Our DFT code | r2scan | 500 | O16Cu8Na8Ag8Au8H2 | 21.752 | 13 | −240220.27992 |  | 0.087 | 0.0854 |
| Our DFT code | r2scan | 500 | O16Cu8Na8Ag8Au8H2 | 21.752 | 13 | −240220.27011 |  | 0.154 | 0.0838 |
| Our DFT code | r2scan | 500 | O16Cu8Na8Ag8Au8H2 | 21.752 | 13 | −240220.25554 |  | 0.195 | 1.2445 |
| Our DFT code | r2scan | 500 | O16Cu8Na8Ag8Au8H2 | 21.752 | 13 | −240220.31526 |  | 0.117 | 0.0642 |
| Our DFT code | r2scan | 500 | O16Cu8Na8Ag8Au8H2 | 21.752 | 13 | −240220.31599 |  | 0.114 | 0.0628 |
| Our DFT code | r2scan | 500 | O16Cu8Na8Ag8Au8H2 | 21.752 | 13 | −240220.31092 |  | 0.119 | 0.0656 |
| Our DFT code | r2scan | 500 | O16Cu8Na8Ag8Au8H2 | 21.752 | 13 | −240220.31869 |  | 0.124 | 0.0497 |
| Our DFT code | r2scan | 500 | O16Cu8Na8Ag8Au8H2 | 21.752 | 13 | −240220.31833 |  | 0.124 | 0.0497 |
| Our DFT code | r2scan | 500 | O16Cu8Na8Ag8Au8H2 | 21.752 | 13 | −240219.62336 |  | 0.321 | 0.1416 |
| Our DFT code | r2scan | 500 | O16Cu8Na8Ag8Au8H2 | 21.752 | 29 | −240218.79075 |  | 0.355 | 0.0503 |
| Our DFT code | r2scan | 500 | O16Cu8Na8Ag8Au8 | 22.658 | 20 | −240188.42183 |  | 0.110 | 0.0498 |
| Our DFT code | r2scan | 500 | O16Cu8Na8Ag8Au8H2 | 21.752 | 29 | −240220.36653 |  | 0.127 | 0.0499 |
| Our DFT code | r2scan | 500 | O16Cu8Na8Ag8Au8H2 | 21.752 | 29 | −240219.67187 |  | 0.324 | 0.1396 |
